# Searches of neighbouring compositions: K2Tl2Ag2Sn9Au3Cl27

DFT here is VASP in r²SCAN+rVV10. “The potential” is a learned interatomic potential.

KTlAgSn4AuCl12, as DFT relaxed it:
P1; a 6.152, b 9.488, c 9.719, α 84.2, β 89.3, γ 88.0
K 0.429 0.608 0.660
Tl 0.891 0.210 0.710
Ag 0.388 0.041 0.556
Sn 0.017 0.843 0.338
Sn 0.560 0.354 0.323
Sn 0.966 0.576 0.035
Sn 0.482 0.954 0.002
Au 0.742 0.775 0.148
Cl 0.353 0.583 0.983
Cl 0.103 0.950 0.939
Cl 0.759 0.118 0.417
Cl 0.343 0.312 0.567
Cl 0.890 0.528 0.798
Cl 0.263 0.040 0.275
Cl 0.601 0.905 0.761
Cl 0.341 0.675 0.331
Cl 0.513 0.206 0.952
Cl 0.972 0.333 0.134
Cl 0.079 0.854 0.588
Cl 0.814 0.492 0.454
K has 8 Cl at 3.11–3.64 Å; Tl has 8 Cl at 3.18–3.72 Å; Ag has 5 Cl at 2.58–2.85 Å; Sn has 3 Cl at 2.40–2.70 Å; Au has 3 Cl at 3.14–3.55 Å.

The relaxation of KTlAgSn4AuCl12 on the coarser k-mesh, printed by the script:
step   energy/eV  volume/Å³  force/(eV/Å)  pressure/GPa  cycles
   1  -637.00747   1124.854        0.2929         0.815      14
   2  -636.99152   1147.495        0.3112         0.526      16
   3  -637.08222   1135.212        0.0398        -0.058      22
   4  -637.08758   1127.774        0.0458        -0.008      18
   5  -637.08922   1126.844         0.039         0.096      17
   6  -637.08936   1130.298        0.0436          0.12      19
   7  -637.08975   1132.655        0.0481         0.027      17
   8  -637.08787   1136.572        0.0848        -0.005      23
   9  -637.09066   1131.982        0.0284        -0.016      19
  10  -637.09054   1128.053        0.0277         0.072      17

VASP's OSZICAR for KTlAgSn4AuCl12, on the final 4×2×2 k-mesh:
       N       E                     dE             d eps       ncg     rms          rms(c)
DAV:   1    -0.637024779344E+03   -0.63702E+03   -0.10018E+01 10232   0.185E+01    0.662E+00
DAV:   2    -0.637037633608E+03   -0.12854E-01   -0.86903E-01 11680   0.886E+00    0.410E+00
DAV:   3    -0.637058067174E+03   -0.20434E-01   -0.26545E-01 10040   0.476E+00    0.155E+00
DAV:   4    -0.637077448552E+03   -0.19381E-01   -0.22217E-01 11832   0.236E+00    0.748E-01
DAV:   5    -0.637069483184E+03    0.79654E-02   -0.17158E-02  9568   0.191E+00    0.375E-01
DAV:   6    -0.637071615831E+03   -0.21326E-02   -0.36131E-02 11816   0.722E-01    0.182E-01
DAV:   7    -0.637070985507E+03    0.63032E-03   -0.41449E-03 10704   0.741E-01    0.101E-01
DAV:   8    -0.637070814855E+03    0.17065E-03   -0.18447E-03 10336   0.209E-01    0.341E-02
DAV:   9    -0.637070651756E+03    0.16310E-03   -0.17294E-04  8448   0.126E-01    0.123E-02
DAV:  10    -0.637070649843E+03    0.19127E-05   -0.30207E-05  5376   0.596E-02
   1 F= -.63707065E+03 E0= -.63707065E+03  d E =-.386711E-15

KTlAgSn3AuCl10, as DFT relaxed it:
P1; a 8.542, b 11.735, c 11.898, α 108.3, β 105.5, γ 109.9
K 0.729 0.431 0.014
K 0.643 0.295 0.395
Tl 0.475 0.766 0.201
Tl 0.343 0.662 0.640
Ag 0.845 0.050 0.122
Ag 0.797 0.052 0.644
Sn 0.122 0.268 0.066
Sn 0.847 0.724 0.540
Sn 0.272 0.979 0.458
Sn 0.076 0.207 0.589
Sn 0.903 0.790 0.013
Sn 0.324 0.991 0.935
Au 0.984 0.949 0.523
Au 0.058 0.017 0.995
Cl 0.080 0.419 0.227
Cl 0.909 0.560 0.396
Cl 0.589 0.165 0.596
Cl 0.381 0.807 0.442
Cl 0.308 0.991 0.261
Cl 0.778 0.069 0.317
Cl 0.948 0.291 0.887
Cl 0.544 0.554 0.473
Cl 0.430 0.432 0.130
Cl 0.843 0.750 0.192
Cl 0.021 0.400 0.638
Cl 0.056 0.649 0.000
Cl 0.625 0.189 0.088
Cl 0.459 0.842 0.963
Cl 0.384 0.978 0.746
Cl 0.757 0.887 0.744
Cl 0.263 0.275 0.478
Cl 0.615 0.604 0.848
Cl 0.326 0.286 0.798
Cl 0.001 0.698 0.724
K has 8 Cl at 3.14–3.59 Å; Tl has 7 or 9 Cl at 3.12–3.60 Å; Ag has 3 Cl at 2.49–2.95 Å; Sn has 3 Cl at 2.37–2.48 Å; Au has 1 or 7 Cl at 2.87–4.08 Å; Sn–Au contacts of 2.59–2.60 Å.

The relaxation of KTlAgSn3AuCl10 on the coarser k-mesh, printed by the script:
step   energy/eV  volume/Å³  force/(eV/Å)  pressure/GPa  cycles
   1  -558.18885    961.882        0.3206         0.939      13
   2  -558.18138    981.239        0.3058         0.612      13
   3  -558.27453    965.529        0.1035         0.081      17
   4   -558.2771    966.307        0.2722         0.038      19
   5  -558.27451    968.252        0.0509         0.022      33
   6  -558.28089    966.902        0.0138         0.072      16

VASP's OSZICAR for KTlAgSn3AuCl10, on the final 3×3×3 k-mesh:
       N       E                     dE             d eps       ncg     rms          rms(c)
DAV:   1    -0.558302733587E+03   -0.55830E+03   -0.84203E+00 11104   0.204E+01    0.481E+00
DAV:   2    -0.558291281038E+03    0.11453E-01   -0.13083E+00 11888   0.112E+01    0.403E+00
DAV:   3    -0.558270921526E+03    0.20360E-01   -0.22795E-01 11776   0.551E+00    0.230E+00
DAV:   4    -0.558286692345E+03   -0.15771E-01   -0.17490E-01 11840   0.257E+00    0.505E-01
DAV:   5    -0.558285255538E+03    0.14368E-02   -0.23171E-02 10768   0.188E+00    0.312E-01
DAV:   6    -0.558285427307E+03   -0.17177E-03   -0.86387E-03 12096   0.576E-01    0.169E-01
DAV:   7    -0.558285276674E+03    0.15063E-03   -0.85164E-04 11768   0.274E-01    0.901E-02
DAV:   8    -0.558285149710E+03    0.12696E-03   -0.33733E-04 10808   0.204E-01    0.206E-02
DAV:   9    -0.558285157161E+03   -0.74517E-05   -0.74304E-05  7744   0.903E-02
   1 F= -.55828516E+03 E0= -.55828516E+03  d E =-.310017E-25

KTlAgSn6Au2Cl17, as DFT relaxed it:
P1; a 9.232, b 9.289, c 9.531, α 98.2, β 100.3, γ 99.6
K 0.981 0.636 0.285
Tl 0.210 0.125 0.202
Ag 0.555 0.544 0.557
Sn 0.316 0.914 0.659
Sn 0.090 0.337 0.613
Sn 0.625 0.286 0.792
Sn 0.474 0.562 0.120
Sn 0.712 0.996 0.348
Sn 0.958 0.809 0.859
Au 0.961 0.082 0.901
Au 0.490 0.821 0.066
Cl 0.994 0.317 0.342
Cl 0.885 0.917 0.185
Cl 0.338 0.482 0.297
Cl 0.129 0.706 0.014
Cl 0.368 0.654 0.687
Cl 0.315 0.365 0.934
Cl 0.333 0.243 0.559
Cl 0.481 0.059 0.018
Cl 0.611 0.004 0.683
Cl 0.686 0.735 0.412
Cl 0.291 0.860 0.390
Cl 0.731 0.645 0.863
Cl 0.669 0.425 0.160
Cl 0.920 0.326 0.931
Cl 0.721 0.346 0.566
Cl 0.965 0.051 0.561
Cl 0.001 0.684 0.635
K has 7 Cl at 3.10–3.38 Å; Tl has 7 Cl at 3.23–3.78 Å; Ag has 5 Cl at 2.56–3.01 Å; Sn has 3 Cl at 2.38–2.74 Å; Au has 1 Cl at 2.32–2.34 Å; Sn–Au contacts of 2.50–2.52 Å.

The relaxation of KTlAgSn6Au2Cl17 on the coarser k-mesh, printed by the script:
step   energy/eV  volume/Å³  force/(eV/Å)  pressure/GPa  cycles
   1  -452.78213    782.289        0.2738          0.77      18
   2   -452.7713    798.037        0.2625         0.493      35
   3  -452.83909    783.272        0.0445         0.064      24
   4  -452.84062    780.293        0.0356         0.017      20

VASP's OSZICAR for KTlAgSn6Au2Cl17, on the final 3×3×3 k-mesh:
       N       E                     dE             d eps       ncg     rms          rms(c)
DAV:   1    -0.454118909404E+03   -0.45412E+03   -0.20489E+01  8992   0.412E+01    0.755E+00
DAV:   2    -0.452927525833E+03    0.11914E+01   -0.61583E+00  9264   0.238E+01    0.425E+00
DAV:   3    -0.452731794762E+03    0.19573E+00   -0.13845E+00  8912   0.149E+01    0.261E+00
DAV:   4    -0.452836396340E+03   -0.10460E+00   -0.14153E+00  9696   0.607E+00    0.143E+00
DAV:   5    -0.452842835980E+03   -0.64396E-02   -0.11653E-01  9768   0.311E+00    0.107E+00
DAV:   6    -0.452843645397E+03   -0.80942E-03   -0.37195E-02  9704   0.162E+00    0.325E-01
DAV:   7    -0.452843111875E+03    0.53352E-03   -0.82324E-03  9832   0.107E+00    0.190E-01
DAV:   8    -0.452843493576E+03   -0.38170E-03   -0.43113E-03  9832   0.416E-01    0.125E-01
DAV:   9    -0.452843431815E+03    0.61761E-04   -0.93356E-04  8672   0.310E-01    0.867E-02
DAV:  10    -0.452843344388E+03    0.87426E-04   -0.52810E-04  8448   0.171E-01    0.404E-02
DAV:  11    -0.452843333372E+03    0.11016E-04   -0.14021E-04  5664   0.206E-01    0.237E-02
DAV:  12    -0.452843291103E+03    0.42269E-04   -0.57007E-05  5432   0.533E-02    0.885E-03
DAV:  13    -0.452843300360E+03   -0.92565E-05   -0.10209E-05  4024   0.562E-02    0.470E-03
DAV:  14    -0.452843296161E+03    0.41983E-05   -0.55021E-06  3760   0.346E-02
   1 F= -.45284330E+03 E0= -.45284330E+03  d E =-.268228E-52

K2SnCl6, as DFT relaxed it:
Fm-3m; a 9.876, b 9.876, c 9.876, α 90.0, β 90.0, γ 90.0
K 8c 0.250 0.250 0.750
Sn 4a 0.000 0.000 0.000
Cl 24e 0.753 0.000 0.000
K has 12 Cl at 3.49 Å; Sn has 6 Cl at 2.44 Å.

The relaxation of K2SnCl6 on the coarser k-mesh, printed by the script:
step  energy/eV  volume/Å³  force/(eV/Å)  pressure/GPa  cycles
   1  -90.99026    250.026        0.0108        -0.587      11
   2  -91.00461    245.059        0.0084         -0.25      10
   3  -91.00812    240.799        0.0018         0.104      10

VASP's OSZICAR for K2SnCl6, on the final 4×4×4 k-mesh:
       N       E                     dE             d eps       ncg     rms          rms(c)
DAV:   1    -0.910114807155E+02   -0.91011E+02   -0.15075E+00  1192   0.122E+01    0.232E+00
DAV:   2    -0.910065681204E+02    0.49126E-02   -0.12363E-01  1432   0.451E+00    0.168E+00
DAV:   3    -0.910099575844E+02   -0.33895E-02   -0.32052E-02  1444   0.247E+00    0.485E-01
DAV:   4    -0.910100287410E+02   -0.71157E-04   -0.38634E-03  1384   0.700E-01    0.345E-01
DAV:   5    -0.910099301993E+02    0.98542E-04   -0.64885E-04  1344   0.159E-01    0.142E-01
DAV:   6    -0.910099514046E+02   -0.21205E-04   -0.11020E-04  1400   0.115E-01    0.520E-02
DAV:   7    -0.910099330472E+02    0.18357E-04   -0.15797E-05  1056   0.407E-02    0.165E-02
DAV:   8    -0.910099356740E+02   -0.26268E-05   -0.20084E-06   840   0.145E-02
   1 F= -.91009936E+02 E0= -.91009936E+02  d E =-.135859E-21

Ag2SnCl6, as DFT relaxed it:
Pnnm; a 6.042, b 6.665, c 11.142, α 90.0, β 90.0, γ 90.0
Ag 4e 0.000 0.000 0.675
Sn 2d 0.000 0.500 0.500
Cl 4g 0.244 0.794 0.500
Cl 8h 0.230 0.339 0.656
Ag has 6 Cl at 2.66–2.80 Å; Sn has 6 Cl at 2.45–2.47 Å.

The relaxation of Ag2SnCl6 on the coarser k-mesh, printed by the script:
step   energy/eV  volume/Å³  force/(eV/Å)  pressure/GPa  cycles
   1  -209.83285    480.469        0.0767        -1.187      10
   2  -209.90391    470.898        0.0821        -0.782      12
   3  -209.95763    462.079         0.071        -0.483      11
   4  -209.98655    450.845        0.0216        -0.054      13
   5  -209.98611    448.159         0.028         0.101      11
   6  -209.98847    448.674        0.0137         0.057      12

VASP's OSZICAR for Ag2SnCl6, on the final 4×4×2 k-mesh:
       N       E                     dE             d eps       ncg     rms          rms(c)
DAV:   1    -0.210211543525E+03   -0.21021E+03   -0.66624E+00  8064   0.242E+01    0.408E+00
DAV:   2    -0.209972712992E+03    0.23883E+00   -0.11134E+00  7888   0.171E+01    0.235E+00
DAV:   3    -0.209992590983E+03   -0.19878E-01   -0.47542E-01  8432   0.539E+00    0.132E+00
DAV:   4    -0.209989896584E+03    0.26944E-02   -0.79436E-02  8032   0.329E+00    0.708E-01
DAV:   5    -0.209989925855E+03   -0.29271E-04   -0.68170E-03  8312   0.137E+00    0.104E-01
DAV:   6    -0.209989769336E+03    0.15652E-03   -0.10334E-03  7832   0.477E-01    0.980E-02
DAV:   7    -0.209989751461E+03    0.17874E-04   -0.18329E-04  7608   0.798E-02    0.604E-02
DAV:   8    -0.209989718823E+03    0.32638E-04   -0.17942E-05  4392   0.795E-02    0.261E-02
DAV:   9    -0.209989717948E+03    0.87486E-06   -0.15970E-05  3736   0.423E-02
   1 F= -.20998972E+03 E0= -.20998972E+03  d E =-.149533E-46

SnCl4, as DFT relaxed it:
C2/c; a 11.844, b 5.303, c 10.497, α 90.0, β 116.5, γ 90.0
Sn 4e 0.000 0.742 0.750
Cl 8f 0.873 0.991 0.811
Cl 8f 0.873 0.506 0.060
Sn has 4 Cl at 2.30 Å.

The relaxation of SnCl4 on the coarser k-mesh, printed by the script:
step   energy/eV  volume/Å³  force/(eV/Å)  pressure/GPa  cycles
   1  -106.10914    333.225        0.0257        -0.517      10
   2  -106.13429    326.605        0.0326        -0.428      12
   3  -106.19266    307.718        0.0354        -0.144      13
   4  -106.20582    292.222        0.0431         0.249      14
   5  -106.20628    294.739        0.0158         0.051      10
   6  -106.20684    296.328        0.0065         0.012      11
   7  -106.20719    294.925        0.0045         0.065      10

VASP's OSZICAR for SnCl4, on the final 5×4×3 k-mesh:
       N       E                     dE             d eps       ncg     rms          rms(c)
DAV:   1    -0.106202173092E+03   -0.10620E+03   -0.20641E+00  5956   0.164E+01    0.319E+00
DAV:   2    -0.106201893782E+03    0.27931E-03   -0.12715E-01  5956   0.384E+00    0.196E+00
DAV:   3    -0.106207760928E+03   -0.58671E-02   -0.37623E-02  6588   0.294E+00    0.320E-01
DAV:   4    -0.106207281765E+03    0.47916E-03   -0.38908E-03  6484   0.826E-01    0.188E-01
DAV:   5    -0.106207242483E+03    0.39282E-04   -0.40504E-04  5764   0.179E-01    0.133E-01
DAV:   6    -0.106207193776E+03    0.48707E-04   -0.38587E-05  5260   0.193E-01    0.396E-02
DAV:   7    -0.106207150478E+03    0.43298E-04   -0.13157E-05  3532   0.347E-02    0.520E-03
DAV:   8    -0.106207159388E+03   -0.89101E-05   -0.82931E-07  2572   0.374E-02    0.357E-03
DAV:   9    -0.106207155714E+03    0.36742E-05   -0.59833E-07  2460   0.156E-02    0.367E-03
DAV:  10    -0.106207161412E+03   -0.56982E-05   -0.63108E-07  2556   0.348E-02    0.870E-04
DAV:  11    -0.106207161020E+03    0.39130E-06   -0.42032E-07  2348   0.129E-02
   1 F= -.10620716E+03 E0= -.10620716E+03  d E =-.269996E-24

AgCl, as DFT relaxed it:
Fm-3m; a 5.501, b 5.501, c 5.501, α 90.0, β 90.0, γ 90.0
Ag 4a 0.000 0.000 0.000
Cl 4b 0.500 0.000 0.000
Ag has 6 Cl at 2.75 Å.

The relaxation of AgCl on the coarser k-mesh, printed by the script:
step  energy/eV  volume/Å³  force/(eV/Å)  pressure/GPa  cycles
   1  -25.82283     42.888             0        -1.427       8
   2  -25.82828     42.036             0        -0.418      12
   3   -25.8289     41.612             0         0.152      11

VASP's OSZICAR for AgCl, on the final 7×7×7 k-mesh:
       N       E                     dE             d eps       ncg     rms          rms(c)
DAV:   1    -0.258388770981E+02   -0.25839E+02   -0.69300E-01  1616   0.733E+00    0.960E-01
DAV:   2    -0.258319065239E+02    0.69706E-02   -0.34863E-02  1920   0.233E+00    0.648E-01
DAV:   3    -0.258307514346E+02    0.11551E-02   -0.31037E-03  1952   0.574E-01    0.261E-01
DAV:   4    -0.258305818717E+02    0.16956E-03   -0.91029E-04  1888   0.461E-01    0.364E-02
DAV:   5    -0.258305673550E+02    0.14517E-04   -0.91339E-05  1968   0.148E-01    0.170E-02
DAV:   6    -0.258305715452E+02   -0.41901E-05   -0.65612E-06  1952   0.157E-02    0.820E-03
DAV:   7    -0.258305732684E+02   -0.17232E-05   -0.80796E-07  1744   0.570E-03    0.143E-03
DAV:   8    -0.258305732794E+02   -0.10985E-07   -0.10670E-07  1184   0.411E-03
   1 F= -.25830573E+02 E0= -.25830573E+02  d E =-.128356E-15

The lowest states of the two searches for KTlAgSn5Au2Cl15, in the potential:
group  atoms  Å³/atom  meV/atom
P1        50    28.08       0.0
P1        50    28.28       0.1
P1        50    28.20       0.6
P1        50    28.19       0.7
P1        50    28.48       0.8
P1        50    28.46       0.8
P1        50    28.05       3.2
P1        50    27.68       3.4
P1        25    27.86       3.4
P1        25    28.02       5.6
P1        50    28.77       8.3
P1        25    28.88       8.7

The lowest of them:
P1; a 9.396, b 11.817, c 14.396, α 74.1, β 77.3, γ 67.0
K 0.735 0.232 0.624
K 0.452 0.578 0.786
Tl 0.423 0.330 0.234
Tl 0.323 0.255 0.916
Ag 0.369 0.835 0.434
Ag 0.507 0.032 0.556
Sn 0.655 0.928 0.213
Sn 0.796 0.269 0.965
Sn 0.956 0.796 0.634
Sn 0.082 0.685 0.263
Sn 0.548 0.659 0.056
Sn 0.583 0.599 0.493
Sn 0.080 0.077 0.222
Sn 0.064 0.559 0.003
Sn 0.201 0.977 0.788
Sn 0.201 0.347 0.590
Au 0.947 0.872 0.130
Au 0.022 0.576 0.603
Au 0.249 0.755 0.090
Au 0.218 0.014 0.064
Cl 0.645 0.288 0.832
Cl 0.360 0.453 0.020
Cl 0.743 0.535 0.626
Cl 0.187 0.852 0.607
Cl 0.207 0.767 0.896
Cl 0.907 0.018 0.973
Cl 0.296 0.579 0.351
Cl 0.417 0.271 0.466
Cl 0.811 0.990 0.529
Cl 0.670 0.483 0.173
Cl 0.709 0.783 0.027
Cl 0.495 0.803 0.242
Cl 0.742 0.423 0.422
Cl 0.014 0.273 0.834
Cl 0.686 0.571 0.915
Cl 0.804 0.147 0.244
Cl 0.111 0.890 0.352
Cl 0.851 0.878 0.775
Cl 0.133 0.530 0.828
Cl 0.371 0.969 0.916
Cl 0.038 0.340 0.063
Cl 0.525 0.995 0.369
Cl 0.489 0.116 0.117
Cl 0.130 0.187 0.315
Cl 0.094 0.197 0.578
Cl 0.427 0.481 0.610
Cl 0.474 0.864 0.701
Cl 0.881 0.709 0.398
Cl 0.060 0.502 0.240
Cl 0.375 0.196 0.706
K has 7 or 8 Cl at 3.02–3.62 Å; Tl has 8 Cl at 3.04–3.60 Å; Ag has 4 Cl at 2.51–2.82 Å; Sn has 3 Cl at 2.32–2.71 Å; Au has 1 or 2 Cl at 2.36–3.39 Å; Sn–Au contacts of 2.51–2.60 Å.

The lowest states of the two searches for KTlAgSn4AuCl12, in the potential:
group  atoms  Å³/atom  meV/atom
P1        40    28.12       0.0
P1        20    28.22       2.3
P1        40    28.15       2.5
P1        20    28.24       4.6
P1        40    28.50       5.1
P1        40    28.24       5.4
P1        40    26.90       8.3
P1        40    26.89       8.4
P1        40    26.91       9.6
P1        40    26.86      10.0
P1        40    27.97      10.8
P1        40    28.07      11.0

The lowest of them:
P1; a 6.141, b 12.855, c 14.262, α 91.1, β 91.7, γ 91.3
K 0.423 0.529 0.865
K 0.423 0.030 0.365
Tl 0.889 0.748 0.038
Tl 0.888 0.247 0.539
Ag 0.390 0.756 0.203
Ag 0.390 0.256 0.703
Sn 0.024 0.246 0.910
Sn 0.556 0.486 0.160
Sn 0.963 0.229 0.195
Sn 0.486 0.523 0.525
Sn 0.024 0.746 0.410
Sn 0.556 0.986 0.660
Sn 0.963 0.729 0.694
Sn 0.486 0.024 0.026
Au 0.751 0.184 0.037
Au 0.751 0.684 0.537
Cl 0.349 0.704 0.715
Cl 0.109 0.493 0.556
Cl 0.760 0.647 0.230
Cl 0.342 0.630 0.061
Cl 0.891 0.633 0.835
Cl 0.262 0.618 0.343
Cl 0.602 0.428 0.669
Cl 0.343 0.329 0.993
Cl 0.516 0.876 0.924
Cl 0.965 0.398 0.265
Cl 0.074 0.365 0.781
Cl 0.811 0.484 0.026
Cl 0.349 0.204 0.215
Cl 0.109 0.994 0.057
Cl 0.759 0.147 0.731
Cl 0.342 0.129 0.561
Cl 0.891 0.133 0.336
Cl 0.261 0.117 0.843
Cl 0.602 0.928 0.169
Cl 0.343 0.829 0.493
Cl 0.517 0.375 0.424
Cl 0.964 0.898 0.765
Cl 0.074 0.865 0.281
Cl 0.810 0.984 0.527
K has 8 Cl at 3.11–3.58 Å; Tl has 8 Cl at 3.16–3.68 Å; Ag has 5 Cl at 2.59–2.82 Å; Sn has 3 Cl at 2.38–2.68 Å; Au has 3 Cl at 3.21–3.61 Å; Sn–Au contacts of 2.60–2.61 Å.

The lowest states of the two searches for KTlAgSn6Au2Cl17, in the potential:
group  atoms  Å³/atom  meV/atom
P1        28    27.94       0.0
P1        28    27.33       1.2
P1        56    27.61       3.3
P1        28    27.48       3.7
P1        28    27.42       4.8
P1        28    27.49       5.3
P1        56    29.04       9.5
P1        28    27.51      10.1
P1        56    29.08      10.1
P1        56    28.91      10.4
P1        56    29.07      10.9
P1        56    29.07      10.9

The lowest of them:
P1; a 9.217, b 9.247, c 9.601, α 97.9, β 100.6, γ 99.2
K 0.975 0.640 0.291
Tl 0.217 0.123 0.212
Ag 0.562 0.558 0.548
Sn 0.317 0.912 0.659
Sn 0.096 0.340 0.614
Sn 0.626 0.286 0.789
Sn 0.469 0.555 0.111
Sn 0.725 0.009 0.355
Sn 0.955 0.805 0.864
Au 0.953 0.076 0.898
Au 0.485 0.814 0.060
Cl 0.999 0.323 0.348
Cl 0.888 0.927 0.189
Cl 0.342 0.480 0.292
Cl 0.119 0.698 0.020
Cl 0.368 0.650 0.680
Cl 0.314 0.357 0.932
Cl 0.332 0.241 0.560
Cl 0.479 0.054 0.022
Cl 0.609 0.005 0.680
Cl 0.693 0.744 0.407
Cl 0.288 0.857 0.394
Cl 0.728 0.643 0.863
Cl 0.669 0.425 0.155
Cl 0.917 0.320 0.921
Cl 0.718 0.350 0.568
Cl 0.968 0.054 0.564
Cl 0.001 0.685 0.645
K has 7 Cl at 3.09–3.32 Å; Tl has 7 Cl at 3.22–3.82 Å; Ag has 4 Cl at 2.55–2.80 Å; Sn has 3 Cl at 2.36–2.70 Å; Au has 1 Cl at 2.30–2.33 Å; Sn–Au contacts of 2.49–2.50 Å.

The lowest states of the two searches for KTlAgSn3AuCl10, in the potential:
group  atoms  Å³/atom  meV/atom
P1        34    28.29       0.0
P1        17    27.82       0.6
P1        17    27.41       1.4
P1        34    28.26       1.4
P1        34    27.46       2.3
P1        17    27.54       3.1
P1        34    27.95      11.4
P1        17    28.13      12.5
P1        34    27.86      13.5
P1        34    28.40      13.6
P1        34    27.55      13.9
P1        34    28.66      15.3

The lowest of them:
P1; a 8.523, b 11.642, c 11.916, α 108.0, β 105.5, γ 109.9
K 0.731 0.431 0.016
K 0.645 0.294 0.395
Tl 0.476 0.770 0.200
Tl 0.353 0.666 0.645
Ag 0.851 0.054 0.128
Ag 0.796 0.047 0.642
Sn 0.121 0.266 0.061
Sn 0.851 0.724 0.536
Sn 0.273 0.975 0.458
Sn 0.085 0.209 0.593
Sn 0.902 0.791 0.012
Sn 0.321 0.990 0.935
Au 0.992 0.951 0.524
Au 0.053 0.015 0.993
Cl 0.074 0.409 0.223
Cl 0.909 0.560 0.394
Cl 0.585 0.160 0.595
Cl 0.380 0.804 0.441
Cl 0.306 0.992 0.265
Cl 0.778 0.067 0.317
Cl 0.949 0.294 0.887
Cl 0.547 0.559 0.470
Cl 0.424 0.433 0.127
Cl 0.841 0.750 0.188
Cl 0.018 0.395 0.638
Cl 0.056 0.652 0.001
Cl 0.616 0.187 0.088
Cl 0.454 0.841 0.962
Cl 0.379 0.980 0.749
Cl 0.756 0.889 0.748
Cl 0.268 0.281 0.484
Cl 0.618 0.606 0.849
Cl 0.330 0.291 0.801
Cl 0.996 0.694 0.719
K has 8 Cl at 3.13–3.62 Å; Tl has 7 or 9 Cl at 3.09–3.65 Å; Ag has 2 or 3 Cl at 2.47–2.95 Å; Sn has 3 Cl at 2.35–2.44 Å; Au has 1 or 7 Cl at 2.82–4.07 Å; Sn–Au contacts of 2.58–2.61 Å.

The lowest states of the two searches for KTlAg2Sn6Au2Cl18, in the potential:
group  atoms  Å³/atom  meV/atom
P1        60    28.03       0.0
P1        60    28.07       0.2
P1        60    28.17       2.3
P1        60    27.92       3.5
P1        60    28.11       3.5
P1        60    28.09       4.3
P1        30    26.74      31.0
P1        60    26.60      34.0
P1        30    26.60      34.2
P1        30    26.59      34.6
P1        60    26.69      34.8
P1        30    26.64      34.9

The lowest of them:
P1; a 10.819, b 10.844, c 16.718, α 82.6, β 82.8, γ 60.1
K 0.629 0.630 0.740
K 0.367 0.359 0.249
Tl 0.025 0.047 0.247
Tl 0.950 0.974 0.739
Ag 0.192 0.772 0.992
Ag 0.270 0.722 0.431
Ag 0.803 0.221 0.990
Ag 0.926 0.740 0.563
Sn 0.055 0.323 0.626
Sn 0.341 0.523 0.639
Sn 0.529 0.061 0.620
Sn 0.275 0.041 0.849
Sn 0.527 0.256 0.858
Sn 0.043 0.520 0.865
Sn 0.944 0.642 0.352
Sn 0.668 0.450 0.359
Sn 0.471 0.936 0.367
Sn 0.719 0.953 0.134
Sn 0.460 0.743 0.128
Sn 0.943 0.473 0.125
Au 0.684 0.678 0.367
Au 0.713 0.720 0.120
Au 0.300 0.312 0.621
Au 0.277 0.275 0.866
Cl 0.016 0.351 0.256
Cl 0.339 0.745 0.259
Cl 0.734 0.006 0.266
Cl 0.390 0.054 0.236
Cl 0.652 0.398 0.226
Cl 0.066 0.652 0.224
Cl 0.959 0.653 0.738
Cl 0.636 0.265 0.724
Cl 0.259 0.985 0.717
Cl 0.596 0.944 0.754
Cl 0.326 0.605 0.768
Cl 0.933 0.335 0.758
Cl 0.023 0.726 0.920
Cl 0.730 0.042 0.906
Cl 0.057 0.033 0.900
Cl 0.771 0.011 0.577
Cl 0.157 0.761 0.587
Cl 0.981 0.178 0.578
Cl 0.955 0.265 0.079
Cl 0.262 0.957 0.076
Cl 0.937 0.959 0.085
Cl 0.235 0.978 0.421
Cl 0.816 0.210 0.403
Cl 0.993 0.813 0.406
Cl 0.814 0.565 0.926
Cl 0.599 0.411 0.906
Cl 0.424 0.796 0.896
Cl 0.556 0.854 0.568
Cl 0.533 0.558 0.579
Cl 0.859 0.546 0.570
Cl 0.176 0.412 0.064
Cl 0.390 0.585 0.081
Cl 0.567 0.198 0.088
Cl 0.457 0.137 0.418
Cl 0.442 0.459 0.414
Cl 0.141 0.442 0.414
K has 10 Cl at 3.23–3.83 Å; Tl has 9 or 10 Cl at 3.27–3.87 Å; Ag has 5 or 6 Cl at 2.52–3.03 Å; Sn has 3 Cl at 2.35–2.47 Å; Au has 0 to 9 Cl at 3.62–4.34 Å; Sn–Au contacts of 2.59–2.61 Å.

The lowest states of the two searches for KTl2AgSn6Au2Cl18, in the potential:
group  atoms  Å³/atom  meV/atom
P1        60    28.42       0.0
P1        60    28.35       0.0
P1        60    28.34       0.4
P1        60    28.38       0.5
P1        60    28.44       1.5
P1        60    28.96       1.8
P1        60    27.68      32.6
P1        30    28.10      32.7
P1        30    28.03      32.8
P1        30    27.70      33.3
P1        30    27.36      34.7
P1        30    27.26      34.7

The lowest of them:
P1; a 10.839, b 10.840, c 17.001, α 95.9, β 94.4, γ 119.8
K 0.369 0.336 0.235
K 0.080 0.054 0.746
Tl 0.775 0.657 0.476
Tl 0.399 0.025 0.977
Tl 0.091 0.306 0.485
Tl 0.073 0.392 0.983
Ag 0.787 0.179 0.174
Ag 0.471 0.612 0.669
Sn 0.468 0.435 0.875
Sn 0.943 0.665 0.871
Sn 0.700 0.909 0.878
Sn 0.641 0.186 0.386
Sn 0.158 0.933 0.367
Sn 0.404 0.704 0.374
Sn 0.002 0.960 0.100
Sn 0.525 0.732 0.106
Sn 0.762 0.486 0.093
Sn 0.215 0.768 0.602
Sn 0.702 0.020 0.606
Sn 0.460 0.247 0.605
Au 0.707 0.672 0.869
Au 0.401 0.941 0.368
Au 0.762 0.728 0.108
Au 0.457 0.007 0.615
Cl 0.993 0.729 0.641
Cl 0.735 0.842 0.670
Cl 0.929 0.737 0.305
Cl 0.234 0.007 0.158
Cl 0.526 0.939 0.176
Cl 0.583 0.268 0.137
Cl 0.666 0.393 0.334
Cl 0.115 0.116 0.328
Cl 0.208 0.464 0.330
Cl 0.234 0.392 0.828
Cl 0.961 0.470 0.813
Cl 0.878 0.126 0.839
Cl 0.095 0.960 0.498
Cl 0.582 0.665 0.317
Cl 0.772 0.317 0.515
Cl 0.159 0.847 0.830
Cl 0.504 0.919 0.811
Cl 0.419 0.201 0.813
Cl 0.939 0.212 0.654
Cl 0.634 0.491 0.672
Cl 0.222 0.580 0.665
Cl 0.311 0.564 0.151
Cl 0.952 0.459 0.153
Cl 0.043 0.198 0.148
Cl 0.406 0.368 0.003
Cl 0.064 0.696 0.004
Cl 0.720 0.035 0.009
Cl 0.846 0.202 0.331
Cl 0.269 0.284 0.641
Cl 0.450 0.649 0.504
Cl 0.069 0.026 0.973
Cl 0.398 0.710 0.978
Cl 0.733 0.359 0.963
Cl 0.102 0.628 0.472
Cl 0.761 0.968 0.479
Cl 0.438 0.309 0.475
K has 8 Cl at 3.13–3.41 Å; Tl has 10 to 12 Cl at 3.13–3.80 Å; Ag has 4 or 6 Cl at 2.54–2.92 Å; Sn has 3 Cl at 2.35–2.47 Å; Au has 5 to 10 Cl at 3.52–4.36 Å; Sn–Au contacts of 2.59–2.61 Å.
